# A pull to the peak of the stress for S1: Na5SbO

Its self-consistent runs, the preliminary ones and those for corrections included. Energies and band edges depend on the cutoff and k-points, and different programs and functionals share no zero. A gap that is reported also takes in k-points off these meshes
| Program | Functional | Cutoff (eV) | Cell | Å³/atom | k-points | Energy (eV) | Band edges on its mesh (eV) | Pressure (GPa) | Largest force (eV/Å) |
| --- | --- | --- | --- | --- | --- | --- | --- | --- | --- |
| Our DFT code | r2scan+rvv10 | 500 | Na20Sb4O4 | 21.310 | 13 | −58040.27217 | 4.0499 5.4036 | 0.042 | 0.0013 |
| Our DFT code | r2scan+rvv10 | 500 | Na20Sb4O4 | 21.554 | 13 | −58040.26266 | 3.9691 5.2780 | −0.240 | 0.0019 |
| Our DFT code | r2scan+rvv10 | 500 | Na20Sb4O4 | 21.488 | 13 | −58040.27304 | 3.9953 5.3155 | −0.218 | 0.0025 |
| Our DFT code | r2scan+rvv10 | 500 | Na20Sb4O4 | 21.357 | 13 | −58040.27570 | 4.0374 5.3821 | −0.044 | 0.0016 |
| Our DFT code | r2scan+rvv10 | 500 | Na20Sb4O4 | 21.359 | 13 | −58040.27570 | 4.0364 5.3807 | −0.047 | 0.0016 |
| Our DFT code | r2scan+rvv10 | 500 | Na20Sb4O4 | 21.770 | 13 | −58040.15679 | 3.9634 5.1868 | −0.627 | 0.0011 |
| Our DFT code | r2scan+rvv10 | 500 | Na20Sb4O4 | 21.708 | 13 | −58040.17905 | 3.9573 5.2155 | −0.499 | 0.0006 |
| Our DFT code | r2scan+rvv10 | 500 | Na20Sb4O4 | 21.734 | 13 | −58040.17946 | 3.9449 5.2022 | −0.523 | 0.0005 |
| Our DFT code | r2scan+rvv10 | 500 | Na20Sb4O4 | 22.213 | 13 | −58039.82924 | 3.8296 4.9677 | −0.975 | 0.0005 |
| Our DFT code | r2scan+rvv10 | 500 | Na20Sb4O4 | 22.285 | 13 | −58039.82995 | 3.8057 4.9352 | −1.052 | 0.0010 |
| Our DFT code | r2scan+rvv10 | 500 | Na20Sb4O4 | 22.817 | 13 | −58039.29127 | 3.6585 4.6811 | −1.330 | 0.0030 |
| Our DFT code | r2scan+rvv10 | 500 | Na20Sb4O4 | 22.894 | 13 | −58039.29193 | 3.6343 4.6483 | −1.422 | 0.0071 |
| Our DFT code | r2scan+rvv10 | 500 | Na20Sb4O4 | 23.489 | 13 | −58038.65969 | 3.4465 4.3902 | −1.409 | 0.0041 |
| Our DFT code | r2scan+rvv10 | 500 | Na20Sb4O4 | 23.489 | 18 | −58038.66193 | 3.4459 4.3900 | −1.407 | 0.0041 |
| Our DFT code | r2scan+rvv10 | 500 | Na20Sb4O4 | 23.567 | 18 | −58038.66299 | 3.4248 4.3600 | −1.485 | 0.0035 |
| Our DFT code | r2scan+rvv10 | 500 | Na20Sb4O4 | 24.229 | 18 | −58038.06601 | 3.2622 4.1151 | −1.158 | 0.0022 |
| Our DFT code | r2scan+rvv10 | 500 | Na20Sb4O4 | 24.356 | 18 | −58038.06805 | 3.2332 4.0703 | −1.274 | 0.0048 |
| Our DFT code | r2scan+rvv10 | 500 | Na20Sb4O4 | 23.232 | 13 | −58038.98049 | 3.5326 4.4997 | −1.499 | 0.0028 |
| Our DFT code | r2scan+rvv10 | 500 | Na20Sb4O4 | 23.232 | 18 | −58038.98267 | 3.5321 4.4996 | −1.498 | 0.0028 |
| Our DFT code | r2scan+rvv10 | 500 | Na20Sb4O4 | 23.962 | 18 | −58038.35321 | 3.3226 4.2091 | −1.412 | 0.0063 |
| Our DFT code | r2scan+rvv10 | 500 | Na20Sb4O4 | 23.764 | 18 | −58038.50565 | 3.3654 4.2832 | −1.462 | 0.0092 |
